# Local structure and the atoms' vibrations: K2TlAgHg2Sb6O18, polymorph F1-15

The nominal charges in K2TlAgHg2Sb6O18 are K +1, Tl +1, Ag +1, Hg +1, Sb +5 and O -2.

Local structure and the atoms' vibrations of polymorph F1-15: near contacts, from the learned potential's harmonic phonons
| Pair | Contacts in the primitive cell | Mean length (Å) | Static variance (Å²) | Thermal σ² at 20 K (Å²) | At 300 K | Range of lengths (Å) | Range of σ² at 300 K |
| --- | --- | --- | --- | --- | --- | --- | --- |
| K–O | 24 | 2.639 | 0.0027 | 0.0052 | 0.0111 | 2.547 to 2.757 | 0.0083 to 0.0169 |
| Ag–O | 12 | 2.597 | 0.0065 | 0.0057 | 0.0200 | 2.443 to 2.748 | 0.0122 to 0.0263 |
| Sb–O | 72 | 1.971 | 0.0004 | 0.0020 | 0.0025 | 1.931 to 2.053 | 0.0021 to 0.0035 |
| Hg–O | 12 | 2.454 | 0.0134 | 0.0045 | 0.0171 | 2.287 to 2.713 | 0.0098 to 0.0346 |
| Tl–O from 2.55 Å | 11 | 2.723 | 0.0106 | 0.0052 | 0.0203 | 2.546 to 2.866 | 0.0128 to 0.0276 |
| Tl–O from 3.14 Å | 1 | 3.140 | 0.0000 | 0.0063 | 0.0295 | 3.140 to 3.140 | 0.0295 to 0.0295 |
| Ag–Hg | 2 | 2.859 | 0.0000 | 0.0029 | 0.0171 | 2.853 to 2.865 | 0.0151 to 0.0192 |
| Tl–Ag | 3 | 3.010 | 0.0007 | 0.0035 | 0.0225 | 2.985 to 3.045 | 0.0215 to 0.0241 |
| Hg–Hg | 2 | 2.556 | 0.0002 | 0.0010 | 0.0026 | 2.541 to 2.572 | 0.0023 to 0.0029 |

The atoms' vibrations in F1-15, where β is the reduced partition function ratio for a nominal isotope one unit heavier than the element's mean mass
| Element | Kinetic energy at 300 K (meV) | Mean force constant (N/m) | 1000 ln β per mass unit at 300 K | At 600 K |
| --- | --- | --- | --- | --- |
| O | 55.52 | 244 | 38.10 | 10.53 |
| K | 41.00 | 70 | 2.15 | 0.55 |
| Ag | 39.29 | 44 | 0.18 | 0.05 |
| Sb | 44.43 | 588 | 1.78 | 0.47 |
| Hg | 39.49 | 115 | 0.14 | 0.03 |
| Tl | 39.13 | 57 | 0.07 | 0.02 |

Limits and warnings
The motion is harmonic, so the peaks are symmetric. These values have no error bar of their own.
For Hg in F1-15 58% of the rms force isn't harmonic at 300 K, so that element's motion is rough from there.
No separate long-range electric term is added to the phonons, so the splitting of longitudinal from transverse optical modes is missing at Γ and rough near it.
Neutrons are strongly absorbed by natural Hg, and that absorption is left out.

Wall time and hardware
The phonons, the pair distributions and the neutron spectra together, in the learned potential, for F1-15 (60 atoms in the cell): 127 s on one H100 and 20 CPU cores, both shared with up to five other calculations.
